# Phonons of S3 in DFT: Mn3Sn2SO9

Calculated with VASP (r²SCAN+rVV10) and phonopy.

## The displacements

| Run | Atom | Displacement (Å) | Energy above the undisplaced cell (meV) | Restoring force over displacement (eV/Å²) | Electronic steps |
| --- | --- | --- | --- | --- | --- |
| 1 | O 1 | 0.0002 −0.0076 −0.0185 | 2.14 | 11.341 | 23 |
| 2 | O 1 | 0.0172 0.0102 −0.0000 | 2.58 | 13.274 | 23 |
| 3 | O 1 | 0.0172 −0.0101 0.0000 | 2.62 | 12.846 | 23 |
| 4 | O 4 | 0.0002 −0.0076 −0.0185 | 2.65 | 13.363 | 24 |
| 5 | O 4 | 0.0172 0.0102 −0.0000 | 2.76 | 13.225 | 23 |
| 6 | O 4 | 0.0172 −0.0101 0.0000 | 2.62 | 12.712 | 23 |
| 7 | O 7 | 0.0002 −0.0076 −0.0185 | 2.15 | 10.811 | 24 |
| 8 | O 7 | 0.0172 0.0102 −0.0000 | 2.96 | 14.756 | 23 |
| 9 | O 7 | 0.0172 −0.0101 0.0000 | 2.67 | 12.786 | 23 |
| 10 | O 10 | 0.0002 −0.0076 −0.0185 | 3.39 | 16.086 | 23 |
| 11 | O 10 | 0.0172 0.0102 −0.0000 | 2.36 | 12.048 | 23 |
| 12 | O 10 | 0.0172 −0.0101 0.0000 | 3.22 | 16.182 | 23 |
| 13 | O 13 | 0.0002 −0.0076 −0.0185 | 2.43 | 11.085 | 23 |
| 14 | O 13 | 0.0172 0.0102 −0.0000 | 2.84 | 14.112 | 23 |
| 15 | O 13 | 0.0172 −0.0101 0.0000 | 2.36 | 11.620 | 24 |
| 16 | O 16 | 0.0002 −0.0076 −0.0185 | 1.41 | 6.851 | 23 |
| 17 | O 16 | 0.0172 0.0102 −0.0000 | 3.21 | 16.176 | 23 |
| 18 | O 16 | 0.0172 −0.0101 0.0000 | 2.67 | 14.218 | 23 |
| 19 | O 19 | 0.0002 −0.0076 −0.0185 | 2.14 | 11.239 | 23 |
| 20 | O 19 | 0.0172 0.0102 −0.0000 | 2.17 | 9.422 | 23 |
| 21 | O 19 | 0.0172 −0.0101 0.0000 | 5.57 | 27.018 | 23 |
| 22 | O 22 | 0.0002 −0.0076 −0.0185 | 2.04 | 9.951 | 23 |
| 23 | O 22 | 0.0172 0.0102 −0.0000 | 6.03 | 31.340 | 23 |
| 24 | O 22 | 0.0172 −0.0101 0.0000 | 2.12 | 9.506 | 24 |
| 25 | O 25 | 0.0002 −0.0076 −0.0185 | 3.07 | 14.978 | 23 |
| 26 | O 25 | 0.0172 0.0102 −0.0000 | 1.46 | 8.174 | 23 |
| 27 | O 25 | 0.0172 −0.0101 0.0000 | 1.67 | 9.619 | 23 |
| 28 | S 28 | 0.0002 −0.0076 −0.0185 | 8.03 | 41.104 | 23 |
| 29 | S 28 | 0.0172 0.0102 −0.0000 | 7.46 | 36.692 | 24 |
| 30 | S 28 | 0.0172 −0.0101 0.0000 | 7.80 | 39.934 | 23 |
| 31 | Mn 31 | 0.0002 −0.0076 −0.0185 | 1.55 | 7.534 | 23 |
| 32 | Mn 31 | 0.0172 0.0102 −0.0000 | 2.43 | 12.690 | 23 |
| 33 | Mn 31 | 0.0172 −0.0101 0.0000 | 2.28 | 11.456 | 23 |
| 34 | Mn 34 | 0.0002 −0.0076 −0.0185 | 1.75 | 8.973 | 23 |
| 35 | Mn 34 | 0.0172 0.0102 −0.0000 | 1.77 | 8.639 | 23 |
| 36 | Mn 34 | 0.0172 −0.0101 0.0000 | 1.87 | 8.840 | 23 |
| 37 | Mn 37 | 0.0002 −0.0076 −0.0185 | 2.16 | 10.732 | 23 |
| 38 | Mn 37 | 0.0172 0.0102 −0.0000 | 1.03 | 5.664 | 23 |
| 39 | Mn 37 | 0.0172 −0.0101 0.0000 | 0.75 | 4.381 | 23 |
| 40 | Sn 40 | 0.0002 −0.0076 −0.0185 | 4.59 | 23.080 | 23 |
| 41 | Sn 40 | 0.0172 0.0102 −0.0000 | 6.43 | 31.632 | 23 |
| 42 | Sn 40 | 0.0172 −0.0101 0.0000 | 6.18 | 30.754 | 23 |
| 43 | Sn 43 | 0.0002 −0.0076 −0.0185 | 4.12 | 20.381 | 23 |
| 44 | Sn 43 | 0.0172 0.0102 −0.0000 | 6.01 | 29.991 | 23 |
| 45 | Sn 43 | 0.0172 −0.0101 0.0000 | 6.06 | 29.848 | 23 |
| 46 | O 1 | −0.0002 0.0076 0.0185 | 2.27 | 10.677 | 23 |
| 47 | O 1 | −0.0172 −0.0102 0.0000 | 2.76 | 13.396 | 23 |
| 48 | O 1 | −0.0172 0.0101 −0.0000 | 2.55 | 13.042 | 23 |
| 49 | O 4 | −0.0002 0.0076 0.0185 | 2.56 | 12.720 | 23 |
| 50 | O 4 | −0.0172 −0.0102 0.0000 | 2.49 | 13.039 | 23 |
| 51 | O 4 | −0.0172 0.0101 −0.0000 | 2.45 | 12.633 | 23 |
| 52 | O 7 | −0.0002 0.0076 0.0185 | 2.20 | 10.903 | 23 |
| 53 | O 7 | −0.0172 −0.0102 0.0000 | 2.95 | 14.827 | 23 |
| 54 | O 7 | −0.0172 0.0101 −0.0000 | 2.43 | 12.716 | 23 |
| 55 | O 10 | −0.0002 0.0076 0.0185 | 3.12 | 16.452 | 23 |
| 56 | O 10 | −0.0172 −0.0102 0.0000 | 2.43 | 11.869 | 24 |
| 57 | O 10 | −0.0172 0.0101 −0.0000 | 3.29 | 16.403 | 23 |
| 58 | O 13 | −0.0002 0.0076 0.0185 | 2.10 | 11.523 | 23 |
| 59 | O 13 | −0.0172 −0.0102 0.0000 | 2.92 | 14.638 | 23 |
| 60 | O 13 | −0.0172 0.0101 −0.0000 | 2.36 | 11.928 | 23 |
| 61 | O 16 | −0.0002 0.0076 0.0185 | 1.33 | 6.865 | 23 |
| 62 | O 16 | −0.0172 −0.0102 0.0000 | 3.21 | 15.945 | 23 |
| 63 | O 16 | −0.0172 0.0101 −0.0000 | 2.95 | 13.841 | 23 |
| 64 | O 19 | −0.0002 0.0076 0.0185 | 2.37 | 11.287 | 23 |
| 65 | O 19 | −0.0172 −0.0102 0.0000 | 1.63 | 9.626 | 23 |
| 66 | O 19 | −0.0172 0.0101 −0.0000 | 5.93 | 30.612 | 23 |
| 67 | O 22 | −0.0002 0.0076 0.0185 | 1.93 | 9.907 | 24 |
| 68 | O 22 | −0.0172 −0.0102 0.0000 | 5.74 | 27.503 | 23 |
| 69 | O 22 | −0.0172 0.0101 −0.0000 | 1.66 | 9.367 | 23 |
| 70 | O 25 | −0.0002 0.0076 0.0185 | 2.86 | 14.611 | 23 |
| 71 | O 25 | −0.0172 −0.0102 0.0000 | 1.80 | 8.189 | 23 |
| 72 | O 25 | −0.0172 0.0101 −0.0000 | 2.17 | 9.508 | 23 |
| 73 | S 28 | −0.0002 0.0076 0.0185 | 8.23 | 40.208 | 23 |
| 74 | S 28 | −0.0172 −0.0102 0.0000 | 8.01 | 40.658 | 23 |
| 75 | S 28 | −0.0172 0.0101 −0.0000 | 7.43 | 36.230 | 23 |
| 76 | Mn 31 | −0.0002 0.0076 0.0185 | 1.59 | 8.346 | 23 |
| 77 | Mn 31 | −0.0172 −0.0102 0.0000 | 2.63 | 12.649 | 23 |
| 78 | Mn 31 | −0.0172 0.0101 −0.0000 | 2.37 | 11.623 | 23 |
| 79 | Mn 34 | −0.0002 0.0076 0.0185 | 1.88 | 8.877 | 23 |
| 80 | Mn 34 | −0.0172 −0.0102 0.0000 | 1.67 | 8.606 | 23 |
| 81 | Mn 34 | −0.0172 0.0101 −0.0000 | 1.65 | 8.821 | 24 |
| 82 | Mn 37 | −0.0002 0.0076 0.0185 | 2.26 | 11.244 | 23 |
| 83 | Mn 37 | −0.0172 −0.0102 0.0000 | 1.18 | 5.466 | 23 |
| 84 | Mn 37 | −0.0172 0.0101 −0.0000 | 1.16 | 5.162 | 23 |
| 85 | Sn 40 | −0.0002 0.0076 0.0185 | 4.71 | 23.444 | 24 |
| 86 | Sn 40 | −0.0172 −0.0102 0.0000 | 6.29 | 31.984 | 23 |
| 87 | Sn 40 | −0.0172 0.0101 −0.0000 | 6.06 | 30.454 | 23 |
| 88 | Sn 43 | −0.0002 0.0076 0.0185 | 4.05 | 20.466 | 23 |
| 89 | Sn 43 | −0.0172 −0.0102 0.0000 | 5.89 | 29.556 | 24 |
| 90 | Sn 43 | −0.0172 0.0101 −0.0000 | 5.96 | 30.228 | 23 |

## The run that the report quotes

```
DAV:  17    -0.548459931755E+03   -0.41879E-03   -0.32113E-03 20960   0.496E-01    0.127E-01
DAV:  18    -0.548460116476E+03   -0.18472E-03   -0.84579E-04 20904   0.307E-01    0.975E-02
DAV:  19    -0.548460120589E+03   -0.41127E-05   -0.33809E-04 20672   0.153E-01    0.251E-02
DAV:  20    -0.548460156350E+03   -0.35761E-04   -0.11109E-04 17224   0.105E-01    0.260E-02
DAV:  21    -0.548460185906E+03   -0.29556E-04   -0.42682E-05 17072   0.633E-02    0.800E-03
DAV:  22    -0.548460191001E+03   -0.50949E-05   -0.12648E-05 11664   0.356E-02    0.347E-03
DAV:  23    -0.548460191627E+03   -0.62586E-06   -0.38018E-06 10024   0.190E-02
   1 F= -.54846019E+03 E0= -.54846019E+03  d E =-.203335E-42  mag=    45.0000
```

```
  FREE ENERGIE OF THE ION-ELECTRON SYSTEM (eV)
  ---------------------------------------------------
  free  energy   TOTEN  =      -548.46019163 eV

  energy  without entropy=     -548.46019163  energy(sigma->0) =     -548.46019163
 POSITION                                       TOTAL-FORCE (eV/Angst)
 -----------------------------------------------------------------------------------
     12.56004     -4.05564     -8.05302         0.002818      0.004708     -0.006745
      1.95730     -4.05778     -8.06346        -0.000438      0.006521     -0.001910
      7.25867     -4.05671     -8.05824        -0.000094      0.001372     -0.002388
      9.49932     -5.74475     -7.99143        -0.005357     -0.006197      0.004126
      6.82930     -1.06354     -8.00566        -0.000875      0.002634      0.004794
     12.13066     -1.06248     -8.00044        -0.003519     -0.002129     -0.001399
      4.32165     -2.15864     -8.07404        -0.006336      0.003988     -0.004118
      9.62302     -2.15758     -8.06882        -0.003231      0.004761     -0.001889
      6.99168     -6.83985     -8.05981        -0.004293      0.004569     -0.001180
     11.42000      0.98752     -2.14032         0.005303      0.000033      0.008988
      8.78866     -3.69476     -2.13131         0.002915      0.000427      0.010021
      6.11863      0.98646     -2.14554        -0.005477      0.001641      0.016159
      8.77059     -0.55307     -2.05831         0.006961     -0.007742      0.020059
     14.07196     -0.55200     -2.05309        -0.000869      0.004081      0.012379
      3.46922     -0.55413     -2.06353         0.000367      0.002154      0.011009
      6.03801     -2.20142     -2.12598         0.002602     -0.007846      0.003955
     11.33938     -2.20036     -2.12076         0.002899     -0.007632      0.005410
      8.66935      2.48085     -2.13499         0.007521     -0.002023      0.014908
      3.89687     -0.49393     -4.95798        -0.007367     -0.010514      0.000870
      9.19824     -0.49286     -4.95276         0.127824     -0.181308     -0.202657
      6.56690     -5.17514     -4.94375        -0.009455     -0.013230     -0.004733
      6.72316     -0.52832     -4.86648        -0.133252     -0.150407     -0.193315
     12.02453     -0.52725     -4.86126        -0.005785      0.015972     -0.002027
      9.39319     -5.20953     -4.85225        -0.001787      0.015276     -0.007257
      5.26633     -3.33000     -5.87104         0.011370     -0.009780      0.009998
     10.56770     -3.32893     -5.86582         0.012744     -0.008263      0.009564
      7.89768      1.35228     -5.88005         0.004348      0.053886     -0.339253
      7.95241      0.39485     -4.68694         0.003821      0.266622      0.770864
      5.32090     -4.27979     -4.65945         0.002761      0.000154     -0.007711
     10.62227     -4.27872     -4.65423        -0.000463     -0.001790     -0.006958
     10.53973     -3.99988     -7.87045         0.002164      0.003754     -0.007484
      7.86970      0.68134     -7.88468         0.002091      0.004298     -0.044939
      5.23836     -4.00094     -7.87567         0.004788      0.004032     -0.006272
      5.24685     -0.59844     -3.15357        -0.000216      0.011202      0.009942
     10.54822     -0.59737     -3.14835        -0.016033      0.010593      0.014223
      7.91688     -5.27965     -3.13934        -0.004085     -0.007301      0.002271
      5.30850     -1.15373     -6.40686        -0.003236     -0.009141     -0.008074
     10.60987     -1.15266     -6.40164         0.015181     -0.011757     -0.012869
      7.97852     -5.83494     -6.39263         0.005663      0.018685     -0.009791
      7.84793     -2.14135     -1.23265         0.003084      0.009976     -0.008337
     13.14930     -2.14029     -1.22743         0.000302     -0.010176     -0.006596
     10.47927      2.54093     -1.24166        -0.011198     -0.007804     -0.007097
     13.13136      0.95526     -0.99454        -0.005130      0.002182     -0.001945
      2.52862      0.95313     -1.00499        -0.000759      0.004418     -0.001130
      7.82999      0.95419     -0.99977         0.001727     -0.002898     -0.031467
 -----------------------------------------------------------------------------------
    total drift:                               -0.010034      0.017733     -0.005545
```

## Frequencies at the wave vectors that the supercell holds, in THz

(−0.333, 0.333, 0.333): 1.90 2.30 2.78 3.13 3.25 3.45 3.67 3.86 4.09 4.25 4.60 4.79 5.13 5.60 6.08 6.72 6.97 7.26 7.59 8.07 8.42 8.59 8.96 9.55 11.12 11.60 11.80 12.43 13.20 13.47 13.98 14.59 14.97 15.26 15.92 16.61 16.88 17.54 18.36 18.75 19.06 19.31 24.63 26.89 27.73

Further known sources of error: the form of the fit or interpolation.
